# Ordering by a cluster expansion and Monte Carlo: Ge2Bi3Sb3F32

DFT here is VASP in r²SCAN+rVV10.

## The cells

The lattice of Ge2Bi3Sb3F32 (F2), in its primitive cell (Å, degrees and fractional coordinates), with the shared sites' fillings Ge 0.4, Sb 0.6
P1; a 8.200, b 9.257, c 9.432, α 80.8, β 65.0, γ 67.9
F 0.019 0.220 0.213
F 0.001 0.914 0.084
F 0.337 0.160 0.867
F 0.312 0.694 0.062
F 0.002 0.680 0.496
F 0.139 0.898 0.317
F 0.274 0.515 0.584
F 0.493 0.702 0.255
F 0.587 0.547 0.811
F 0.601 0.915 0.284
F 0.923 0.552 0.756
F 0.595 0.281 0.663
F 0.915 0.213 0.984
F 0.877 0.483 0.070
F 0.438 0.940 0.098
F 0.906 0.755 0.951
F 0.228 0.519 0.928
F 0.594 0.423 0.120
F 0.840 0.996 0.594
F 0.709 0.159 0.280
F 0.606 0.872 0.800
F 0.681 0.095 0.885
F 0.252 0.114 0.366
F 0.875 0.450 0.536
F 0.979 0.664 0.205
F 0.536 0.051 0.578
F 0.234 0.424 0.355
F 0.656 0.739 0.518
F 0.310 0.839 0.512
F 0.146 0.283 0.635
F 0.254 0.778 0.804
F 0.684 0.422 0.354
Ge/Sb 0.358 0.914 0.312
Ge/Sb 0.113 0.717 1.000
Ge/Sb 0.090 0.470 0.554
Ge/Sb 0.813 0.307 0.167
Ge/Sb 0.589 0.083 0.747
Bi 0.543 0.554 0.602
Bi 0.825 0.889 0.381
Bi 0.643 0.649 0.976

The last line of VASP's OSZICAR on the fine mesh, in eV for the primitive cell
O3, 40 atoms: 1 F= -.46818057E+03 E0= -.46818057E+03  d E =-.613094-153
O4, 40 atoms: 1 F= -.46808962E+03 E0= -.46808962E+03  d E =-.535366E-97
O5, 40 atoms: 1 F= -.46806912E+03 E0= -.46806912E+03  d E =-.175619E-56
O6, 40 atoms: 1 F= -.46804863E+03 E0= -.46804863E+03  d E =-.108084-125
O7, 40 atoms: 1 F= -.46789697E+03 E0= -.46789697E+03  d E =-.598732-134
O8, 40 atoms: 1 F= -.46785169E+03 E0= -.46785169E+03  d E =-.294340-137
O9, 40 atoms: 1 F= -.46780864E+03 E0= -.46780864E+03  d E =-.115299E-90
O10, 40 atoms: 1 F= -.46770955E+03 E0= -.46770955E+03  d E =-.132654E-66

Orderings in DFT, in meV per atom from the lowest. Those without an earlier name are named O with their rank
| Ordering | Atoms | Space group | Volume (Å³/atom) | Gap in r²SCAN+rVV10 (eV) | DFT | Predicted with it left out |
| --- | --- | --- | --- | --- | --- | --- |
| F2-1 | 40 | P1 | 14.73 | 5.303 | 0.00 | 1.40 |
| F2-2 | 40 | P1 | 14.62 | 4.981 | 8.06 | 12.02 |
| O3 | 40 | P1 | 14.80 | 4.661 | 10.67 | 10.72 |
| O4 | 40 | P1 | 14.77 | 4.485 | 12.95 | 13.15 |
| O5 | 40 | P1 | 14.72 | 4.703 | 13.46 | 9.95 |
| O6 | 40 | P1 | 14.89 | 4.853 | 13.97 | 15.24 |
| O7 | 40 | P1 | 14.95 | 4.577 | 17.76 | 16.99 |
| O8 | 40 | P1 | 14.99 | 4.658 | 18.89 | 22.38 |
| O9 | 40 | P1 | 15.10 | 4.718 | 19.97 | 15.49 |
| O10 | 40 | P1 | 14.87 | 4.709 | 22.45 | 21.32 |

## The lowest new orderings as DFT relaxed them

O3: a 8.307, b 9.152, c 9.554, α 81.3, β 62.1, γ 67.4
F 0.041 0.200 0.192
F 0.000 0.919 0.092
F 0.340 0.143 0.877
F 0.321 0.703 0.054
F 0.994 0.673 0.495
F 0.132 0.884 0.316
F 0.297 0.514 0.547
F 0.496 0.704 0.266
F 0.618 0.541 0.812
F 0.561 0.949 0.308
F 0.949 0.537 0.758
F 0.576 0.278 0.666
F 0.919 0.206 0.969
F 0.902 0.482 0.056
F 0.437 0.945 0.107
F 0.928 0.755 0.951
F 0.257 0.529 0.907
F 0.595 0.435 0.126
F 0.833 0.998 0.581
F 0.698 0.165 0.290
F 0.621 0.859 0.792
F 0.680 0.090 0.869
F 0.185 0.133 0.391
F 0.889 0.421 0.540
F 0.997 0.657 0.196
F 0.527 0.038 0.593
F 0.257 0.405 0.326
F 0.650 0.722 0.508
F 0.264 0.851 0.539
F 0.192 0.258 0.619
F 0.273 0.783 0.807
F 0.700 0.428 0.357
Sb 0.332 0.922 0.332
Ge 0.121 0.726 0.001
Sb 0.101 0.454 0.541
Sb 0.821 0.309 0.161
Ge 0.584 0.079 0.747
Bi 0.506 0.548 0.646
Bi 0.807 0.887 0.390
Bi 0.643 0.674 0.971
Energy 10.67 meV per atom.

O4: a 8.330, b 9.094, c 9.322, α 81.1, β 63.0, γ 69.9
F 0.997 0.231 0.239
F 0.034 0.908 0.076
F 0.313 0.108 0.887
F 0.321 0.682 0.062
F 0.973 0.692 0.516
F 0.128 0.915 0.328
F 0.267 0.550 0.571
F 0.461 0.703 0.287
F 0.616 0.513 0.820
F 0.620 0.915 0.252
F 0.943 0.519 0.772
F 0.529 0.282 0.682
F 0.917 0.225 0.997
F 0.863 0.492 0.099
F 0.449 0.917 0.082
F 0.949 0.748 0.936
F 0.250 0.519 0.907
F 0.596 0.413 0.138
F 0.822 0.023 0.584
F 0.708 0.152 0.288
F 0.632 0.842 0.786
F 0.646 0.105 0.896
F 0.292 0.145 0.311
F 0.889 0.427 0.536
F 0.992 0.662 0.198
F 0.527 0.024 0.576
F 0.236 0.455 0.325
F 0.660 0.722 0.486
F 0.288 0.901 0.528
F 0.202 0.272 0.597
F 0.297 0.771 0.797
F 0.660 0.417 0.379
Sb 0.359 0.930 0.308
Ge 0.137 0.712 0.991
Sb 0.090 0.474 0.545
Ge 0.810 0.309 0.186
Sb 0.568 0.066 0.752
Bi 0.521 0.549 0.628
Bi 0.834 0.891 0.353
Bi 0.645 0.623 0.997
Energy 12.95 meV per atom.

O5: a 8.198, b 9.224, c 9.506, α 80.8, β 64.7, γ 65.0
F 0.056 0.220 0.191
F 0.961 0.925 0.106
F 0.334 0.212 0.855
F 0.301 0.698 0.067
F 0.053 0.646 0.446
F 0.134 0.891 0.327
F 0.310 0.471 0.572
F 0.497 0.690 0.243
F 0.588 0.558 0.813
F 0.587 0.896 0.310
F 0.928 0.574 0.732
F 0.630 0.277 0.652
F 0.940 0.192 0.971
F 0.894 0.486 0.038
F 0.426 0.941 0.121
F 0.886 0.776 0.940
F 0.245 0.530 0.885
F 0.596 0.424 0.116
F 0.831 0.970 0.615
F 0.720 0.168 0.291
F 0.553 0.905 0.817
F 0.673 0.097 0.886
F 0.223 0.084 0.412
F 0.888 0.431 0.522
F 0.981 0.642 0.188
F 0.528 0.077 0.583
F 0.283 0.351 0.350
F 0.664 0.738 0.552
F 0.328 0.789 0.510
F 0.128 0.262 0.664
F 0.237 0.811 0.811
F 0.708 0.441 0.342
Ge 0.351 0.895 0.330
Sb 0.101 0.727 0.996
Sb 0.106 0.443 0.546
Sb 0.830 0.311 0.153
Ge 0.580 0.103 0.752
Bi 0.541 0.553 0.606
Bi 0.802 0.901 0.410
Bi 0.618 0.697 0.973
Energy 13.46 meV per atom.

O6: a 8.078, b 9.316, c 9.495, α 82.5, β 63.1, γ 69.3
F 0.042 0.215 0.198
F 0.015 0.902 0.087
F 0.302 0.121 0.889
F 0.317 0.692 0.061
F 0.993 0.688 0.501
F 0.121 0.925 0.316
F 0.278 0.546 0.567
F 0.469 0.708 0.277
F 0.609 0.518 0.832
F 0.621 0.915 0.264
F 0.936 0.560 0.754
F 0.545 0.273 0.674
F 0.905 0.193 0.984
F 0.903 0.467 0.055
F 0.455 0.924 0.088
F 0.925 0.748 0.951
F 0.246 0.523 0.909
F 0.589 0.424 0.133
F 0.833 0.004 0.591
F 0.702 0.155 0.301
F 0.619 0.849 0.793
F 0.650 0.104 0.893
F 0.280 0.139 0.332
F 0.882 0.452 0.546
F 0.987 0.653 0.196
F 0.520 0.021 0.585
F 0.237 0.442 0.348
F 0.641 0.721 0.497
F 0.270 0.896 0.528
F 0.176 0.302 0.620
F 0.287 0.766 0.801
F 0.693 0.426 0.361
Sb 0.357 0.928 0.313
Ge 0.130 0.713 0.995
Ge 0.095 0.480 0.548
Sb 0.814 0.301 0.171
Sb 0.567 0.068 0.751
Bi 0.525 0.539 0.635
Bi 0.842 0.855 0.373
Bi 0.659 0.644 0.976
Energy 13.97 meV per atom.

O7: a 8.390, b 8.940, c 9.392, α 79.9, β 64.7, γ 70.1
F 0.979 0.221 0.243
F 0.031 0.923 0.070
F 0.356 0.118 0.859
F 0.323 0.682 0.068
F 0.979 0.690 0.523
F 0.137 0.904 0.323
F 0.268 0.525 0.587
F 0.472 0.697 0.279
F 0.601 0.532 0.818
F 0.613 0.919 0.261
F 0.935 0.513 0.777
F 0.576 0.275 0.666
F 0.905 0.230 0.996
F 0.865 0.497 0.093
F 0.446 0.923 0.082
F 0.929 0.757 0.933
F 0.230 0.505 0.927
F 0.595 0.424 0.131
F 0.828 0.014 0.586
F 0.685 0.166 0.287
F 0.632 0.848 0.782
F 0.677 0.086 0.876
F 0.284 0.143 0.315
F 0.876 0.429 0.542
F 0.982 0.663 0.210
F 0.542 0.034 0.575
F 0.224 0.450 0.342
F 0.672 0.726 0.492
F 0.305 0.880 0.520
F 0.173 0.256 0.613
F 0.286 0.770 0.795
F 0.669 0.426 0.369
Sb 0.364 0.924 0.304
Sb 0.127 0.714 0.998
Sb 0.083 0.467 0.557
Ge 0.802 0.314 0.178
Ge 0.589 0.067 0.747
Bi 0.546 0.534 0.605
Bi 0.809 0.919 0.387
Bi 0.649 0.642 0.981
Energy 17.76 meV per atom.

O8: a 8.018, b 9.463, c 9.164, α 79.7, β 68.4, γ 68.2
F 0.983 0.171 0.241
F 0.994 0.917 0.087
F 0.347 0.162 0.868
F 0.314 0.689 0.068
F 1.000 0.703 0.529
F 0.170 0.864 0.307
F 0.266 0.534 0.630
F 0.520 0.673 0.252
F 0.544 0.581 0.790
F 0.631 0.877 0.275
F 0.918 0.543 0.770
F 0.606 0.298 0.675
F 0.935 0.217 0.955
F 0.864 0.469 0.096
F 0.457 0.902 0.084
F 0.865 0.759 0.968
F 0.192 0.516 0.958
F 0.589 0.416 0.074
F 0.858 0.014 0.601
F 0.673 0.138 0.230
F 0.621 0.882 0.790
F 0.697 0.090 0.904
F 0.295 0.068 0.340
F 0.893 0.475 0.522
F 0.974 0.669 0.228
F 0.548 0.078 0.563
F 0.242 0.476 0.375
F 0.663 0.760 0.540
F 0.351 0.804 0.498
F 0.165 0.303 0.633
F 0.206 0.794 0.808
F 0.649 0.375 0.356
Ge 0.392 0.881 0.296
Sb 0.097 0.718 0.009
Ge 0.091 0.491 0.568
Sb 0.792 0.287 0.155
Sb 0.602 0.096 0.746
Bi 0.560 0.568 0.552
Bi 0.841 0.890 0.391
Bi 0.639 0.656 0.962
Energy 18.89 meV per atom.

O9: a 8.183, b 9.209, c 9.580, α 81.4, β 63.8, γ 68.8
F 0.045 0.213 0.189
F 0.003 0.922 0.087
F 0.343 0.128 0.871
F 0.314 0.693 0.070
F 0.978 0.685 0.518
F 0.131 0.905 0.316
F 0.273 0.531 0.573
F 0.487 0.700 0.270
F 0.586 0.541 0.824
F 0.608 0.922 0.280
F 0.932 0.542 0.761
F 0.583 0.264 0.666
F 0.913 0.205 0.972
F 0.894 0.482 0.058
F 0.453 0.926 0.092
F 0.908 0.764 0.943
F 0.236 0.518 0.912
F 0.591 0.423 0.131
F 0.834 0.995 0.595
F 0.709 0.157 0.292
F 0.622 0.852 0.792
F 0.678 0.084 0.877
F 0.260 0.133 0.342
F 0.874 0.443 0.550
F 0.972 0.659 0.201
F 0.533 0.029 0.592
F 0.216 0.447 0.354
F 0.643 0.724 0.508
F 0.280 0.874 0.525
F 0.166 0.288 0.618
F 0.274 0.782 0.802
F 0.706 0.423 0.353
Sb 0.359 0.919 0.314
Sb 0.118 0.721 0.998
Ge 0.091 0.474 0.553
Sb 0.820 0.304 0.161
Ge 0.585 0.070 0.752
Bi 0.553 0.519 0.612
Bi 0.813 0.881 0.411
Bi 0.657 0.659 0.960
Energy 19.97 meV per atom.

O10: a 8.216, b 9.272, c 9.220, α 79.8, β 65.8, γ 68.2
F 0.008 0.199 0.223
F 0.018 0.909 0.073
F 0.326 0.132 0.881
F 0.316 0.676 0.075
F 0.977 0.697 0.523
F 0.142 0.904 0.325
F 0.262 0.531 0.592
F 0.478 0.701 0.317
F 0.586 0.532 0.811
F 0.632 0.913 0.250
F 0.931 0.525 0.765
F 0.565 0.288 0.688
F 0.912 0.223 0.978
F 0.875 0.473 0.090
F 0.454 0.895 0.083
F 0.908 0.747 0.942
F 0.221 0.494 0.947
F 0.598 0.413 0.125
F 0.836 0.016 0.599
F 0.706 0.148 0.271
F 0.625 0.856 0.786
F 0.667 0.084 0.911
F 0.310 0.139 0.279
F 0.877 0.462 0.527
F 0.963 0.666 0.219
F 0.536 0.056 0.572
F 0.217 0.472 0.346
F 0.646 0.754 0.508
F 0.295 0.925 0.524
F 0.166 0.290 0.603
F 0.266 0.758 0.795
F 0.685 0.394 0.364
Sb 0.373 0.926 0.304
Sb 0.120 0.701 0.001
Ge 0.089 0.483 0.549
Ge 0.816 0.292 0.168
Sb 0.581 0.076 0.757
Bi 0.564 0.543 0.574
Bi 0.830 0.896 0.381
Bi 0.666 0.615 0.970
Energy 22.45 meV per atom.

## Every temperature

Canonical Monte Carlo (mchammer), cooling 16 boxes of 6×6×6 cells with 1080 shared sites, for about 166 kept sweeps at each temperature. Energies are from the lowest ordering in DFT, and ± is the standard error over the boxes. Vibrations are left out. The random limit has 15.52 meV per atom (its height over the lowest ordering's fitted energy varies by ± 1.80 over refits), and an entropy of 0.0841 k per atom, from which the rest is integrated. Its error grows on cooling, and can take it below zero
| T (K) | Energy (meV/atom) | Heat capacity (k per shared site) | Entropy (k/atom) | Free energy (meV/atom) |
| --- | --- | --- | --- | --- |
| 40000 | 14.88 ± 0.01 | 0.001 ± 0.000 | 0.0840 | −274.78 |
| 16000 | 14.10 ± 0.01 | 0.008 ± 0.000 | 0.0836 | −101.22 |
| 9000 | 13.05 ± 0.01 | 0.024 ± 0.001 | 0.0826 | −51.00 |
| 6000 | 11.87 ± 0.01 | 0.057 ± 0.002 | 0.0807 | −29.84 |
| 4000 | 10.17 ± 0.01 | 0.110 ± 0.004 | 0.0766 | −16.22 |
| 3000 | 8.61 ± 0.01 | 0.183 ± 0.005 | 0.0713 | −9.82 |
| 2400 | 7.21 ± 0.01 | 0.233 ± 0.009 | 0.0652 | −6.27 |
| 2000 | 5.98 ± 0.01 | 0.298 ± 0.011 | 0.0587 | −4.13 |
| 1700 | 4.86 ± 0.01 | 0.406 ± 0.012 | 0.0516 | −2.70 |
| 1528 | 4.11 ± 0.01 | 0.430 ± 0.011 | 0.0462 | −1.97 |
| 1450 | 3.75 ± 0.01 | 0.436 ± 0.010 | 0.0433 | −1.67 |
| 1410 | 3.54 ± 0.01 | 0.450 ± 0.010 | 0.0417 | −1.52 |
| 1352 | 3.25 ± 0.01 | 0.484 ± 0.011 | 0.0392 | −1.32 |
| 1293 | 2.97 ± 0.01 | 0.496 ± 0.015 | 0.0368 | −1.13 |
| 1234 | 2.64 ± 0.01 | 0.494 ± 0.012 | 0.0337 | −0.95 |
| 1200 | 2.46 ± 0.01 | 0.480 ± 0.012 | 0.0320 | −0.85 |
| 1175 | 2.34 ± 0.01 | 0.493 ± 0.012 | 0.0308 | −0.78 |
| 1117 | 2.01 ± 0.01 | 0.459 ± 0.011 | 0.0275 | −0.64 |
| 1050 | 1.66 ± 0.01 | 0.494 ± 0.018 | 0.0238 | −0.49 |
| 999 | 1.40 ± 0.01 | 0.472 ± 0.026 | 0.0208 | −0.39 |
| 940 | 1.11 ± 0.01 | 0.406 ± 0.016 | 0.0173 | −0.29 |
| 900 | 0.92 ± 0.01 | 0.366 ± 0.018 | 0.0149 | −0.24 |
| 780 | 0.51 ± 0.01 | 0.206 ± 0.012 | 0.0093 | −0.11 |
| 680 | 0.27 ± 0.01 | 0.127 ± 0.016 | 0.0053 | −0.05 |
| 600 | 0.12 ± 0.01 | 0.053 ± 0.009 | 0.0027 | −0.02 |
| 520 | 0.06 ± 0.01 | 0.015 ± 0.004 | 0.0014 | 0.00 |
| 450 | 0.03 ± 0.01 | 0.013 ± 0.005 | 0.0006 | 0.00 |
| 390 | 0.01 ± 0.01 | 0.003 ± 0.002 | 0.0002 | 0.00 |
| 340 | 0.00 ± 0.00 | 0.005 ± 0.005 | 0.0000 | 0.01 |
| 300 | 0.00 ± 0.00 | 0.000 ± 0.000 | −0.0002 | 0.01 |
| 260 | 0.00 ± 0.00 | 0.000 ± 0.000 | −0.0002 | 0.00 |
| 225 | 0.00 ± 0.00 | 0.000 ± 0.000 | −0.0002 | 0.00 |
| 195 | 0.00 ± 0.00 | 0.000 ± 0.000 | −0.0002 | 0.00 |
| 170 | 0.00 ± 0.00 | 0.000 ± 0.000 | −0.0002 | 0.00 |
| 145 | 0.00 ± 0.00 | 0.000 ± 0.000 | −0.0002 | 0.00 |
| 125 | 0.00 ± 0.00 | 0.000 ± 0.000 | −0.0002 | 0.00 |
| 105 | 0.00 ± 0.00 | 0.000 ± 0.000 | −0.0002 | 0.00 |
| 90 | 0.00 ± 0.00 | 0.000 ± 0.000 | −0.0002 | 0.00 |
| 75 | 0.00 ± 0.00 | 0.000 ± 0.000 | −0.0002 | 0.00 |
| 62 | 0.00 ± 0.00 | 0.000 ± 0.000 | −0.0002 | 0.00 |
| 50 | 0.00 ± 0.00 | 0.000 ± 0.000 | −0.0002 | 0.00 |
| 40 | 0.00 ± 0.00 | 0.000 ± 0.000 | −0.0002 | 0.00 |

Order of Ge/Sb in those boxes. α is the Warren–Cowley parameter of a shell, with its number of neighbours: negative where unlike neighbours are commoner than by chance. The strongest wave's share of the occupations' variance, and the correlation beyond a quarter of the box along each axis (a root mean square), are near 0 without long-range order. Both leave out the order that comes from each element's preference for kinds of site, which the next table has, so they are also 0 in a crystal that is fully ordered in that way
| T (K) | α at 5.18 Å (5.2) | α at 5.44 Å (0.8) | α at 5.63 Å (2.4) | α at 5.87 Å (2) | α at 6.12 Å (0.4) | Strongest wave | Far along a | Far along b | Far along c |
| --- | --- | --- | --- | --- | --- | --- | --- | --- | --- |
| 40000 | −0.005 | −0.007 | −0.002 | −0.002 | −0.021 | 0.023 | 0.03 | 0.03 | 0.03 |
| 16000 | −0.011 | −0.012 | 0.002 | 0.005 | −0.040 | 0.023 | 0.03 | 0.03 | 0.03 |
| 9000 | −0.019 | −0.020 | 0.003 | 0.002 | −0.055 | 0.023 | 0.03 | 0.03 | 0.03 |
| 6000 | −0.030 | −0.025 | 0.009 | 0.002 | −0.055 | 0.022 | 0.03 | 0.03 | 0.03 |
| 4000 | −0.048 | −0.035 | 0.010 | −0.005 | −0.030 | 0.022 | 0.03 | 0.03 | 0.03 |
| 3000 | −0.067 | −0.050 | 0.011 | −0.016 | 0.025 | 0.021 | 0.03 | 0.03 | 0.03 |
| 2400 | −0.087 | −0.061 | 0.005 | −0.032 | 0.090 | 0.020 | 0.03 | 0.03 | 0.03 |
| 2000 | −0.109 | −0.064 | −0.001 | −0.054 | 0.186 | 0.018 | 0.03 | 0.02 | 0.02 |
| 1700 | −0.132 | −0.069 | −0.008 | −0.081 | 0.292 | 0.015 | 0.02 | 0.02 | 0.02 |
| 1528 | −0.150 | −0.072 | −0.014 | −0.102 | 0.382 | 0.013 | 0.02 | 0.02 | 0.02 |
| 1450 | −0.160 | −0.071 | −0.017 | −0.114 | 0.423 | 0.012 | 0.02 | 0.02 | 0.02 |
| 1410 | −0.165 | −0.071 | −0.019 | −0.121 | 0.451 | 0.012 | 0.02 | 0.02 | 0.02 |
| 1352 | −0.174 | −0.070 | −0.022 | −0.131 | 0.491 | 0.011 | 0.02 | 0.02 | 0.02 |
| 1293 | −0.181 | −0.069 | −0.023 | −0.141 | 0.531 | 0.010 | 0.01 | 0.01 | 0.01 |
| 1234 | −0.192 | −0.068 | −0.026 | −0.153 | 0.579 | 0.009 | 0.01 | 0.01 | 0.01 |
| 1200 | −0.197 | −0.066 | −0.028 | −0.159 | 0.604 | 0.008 | 0.01 | 0.01 | 0.01 |
| 1175 | −0.201 | −0.066 | −0.029 | −0.163 | 0.623 | 0.008 | 0.01 | 0.01 | 0.01 |
| 1117 | −0.211 | −0.064 | −0.031 | −0.176 | 0.674 | 0.007 | 0.01 | 0.01 | 0.01 |
| 1050 | −0.223 | −0.061 | −0.034 | −0.190 | 0.729 | 0.006 | 0.01 | 0.01 | 0.01 |
| 999 | −0.232 | −0.058 | −0.035 | −0.200 | 0.772 | 0.005 | 0.01 | 0.01 | 0.01 |
| 940 | −0.242 | −0.055 | −0.037 | −0.211 | 0.819 | 0.004 | 0.01 | 0.01 | 0.01 |
| 900 | −0.249 | −0.053 | −0.038 | −0.218 | 0.851 | 0.003 | 0.00 | 0.00 | 0.00 |
| 780 | −0.264 | −0.049 | −0.040 | −0.232 | 0.917 | 0.002 | 0.00 | 0.00 | 0.00 |
| 680 | −0.272 | −0.046 | −0.041 | −0.241 | 0.957 | 0.001 | 0.00 | 0.00 | 0.00 |
| 600 | −0.278 | −0.043 | −0.041 | −0.246 | 0.981 | 0.000 | 0.00 | 0.00 | 0.00 |
| 520 | −0.280 | −0.043 | −0.042 | −0.248 | 0.990 | 0.000 | 0.00 | 0.00 | 0.00 |
| 450 | −0.281 | −0.043 | −0.042 | −0.249 | 0.996 | 0.000 | 0.00 | 0.00 | 0.00 |
| 390 | −0.282 | −0.042 | −0.042 | −0.250 | 0.998 | 0.000 | 0.00 | 0.00 | 0.00 |
| 340 | −0.282 | −0.042 | −0.042 | −0.250 | 0.999 | 0.000 | 0.00 | 0.00 | 0.00 |
| 300 | −0.282 | −0.042 | −0.042 | −0.250 | 1.000 | 0.000 | 0.00 | 0.00 | 0.00 |
| 260 | −0.282 | −0.042 | −0.042 | −0.250 | 1.000 | 0.000 | 0.00 | 0.00 | 0.00 |
| 225 | −0.282 | −0.042 | −0.042 | −0.250 | 1.000 | 0.000 | 0.00 | 0.00 | 0.00 |
| 195 | −0.282 | −0.042 | −0.042 | −0.250 | 1.000 | 0.000 | 0.00 | 0.00 | 0.00 |
| 170 | −0.282 | −0.042 | −0.042 | −0.250 | 1.000 | 0.000 | 0.00 | 0.00 | 0.00 |
| 145 | −0.282 | −0.042 | −0.042 | −0.250 | 1.000 | 0.000 | 0.00 | 0.00 | 0.00 |
| 125 | −0.282 | −0.042 | −0.042 | −0.250 | 1.000 | 0.000 | 0.00 | 0.00 | 0.00 |
| 105 | −0.282 | −0.042 | −0.042 | −0.250 | 1.000 | 0.000 | 0.00 | 0.00 | 0.00 |
| 90 | −0.282 | −0.042 | −0.042 | −0.250 | 1.000 | 0.000 | 0.00 | 0.00 | 0.00 |
| 75 | −0.282 | −0.042 | −0.042 | −0.250 | 1.000 | 0.000 | 0.00 | 0.00 | 0.00 |
| 62 | −0.282 | −0.042 | −0.042 | −0.250 | 1.000 | 0.000 | 0.00 | 0.00 | 0.00 |
| 50 | −0.282 | −0.042 | −0.042 | −0.250 | 1.000 | 0.000 | 0.00 | 0.00 | 0.00 |
| 40 | −0.282 | −0.042 | −0.042 | −0.250 | 1.000 | 0.000 | 0.00 | 0.00 | 0.00 |

The three sizes side by side, as 4×4×4 / 6×6×4 / 6×6×6 cells, with about 2554 / 314 / 166 kept sweeps at each temperature. A larger box whose energy stays above a smaller one's may have fallen out of equilibrium, and its entropy is then too high
| T (K) | Energy (meV/atom) | Heat capacity (k per shared site) | Strongest wave of Ge/Sb |
| --- | --- | --- | --- |
| 40000 | 14.86 / 14.87 / 14.88 | 0.00 / 0.00 / 0.00 | 0.07 / 0.03 / 0.02 |
| 16000 | 14.06 / 14.06 / 14.10 | 0.01 / 0.01 / 0.01 | 0.07 / 0.03 / 0.02 |
| 9000 | 13.02 / 13.06 / 13.05 | 0.02 / 0.02 / 0.02 | 0.07 / 0.03 / 0.02 |
| 6000 | 11.84 / 11.87 / 11.87 | 0.05 / 0.05 / 0.06 | 0.07 / 0.03 / 0.02 |
| 4000 | 10.16 / 10.17 / 10.17 | 0.11 / 0.11 / 0.11 | 0.06 / 0.03 / 0.02 |
| 3000 | 8.60 / 8.61 / 8.61 | 0.18 / 0.18 / 0.18 | 0.06 / 0.03 / 0.02 |
| 2400 | 7.20 / 7.18 / 7.21 | 0.26 / 0.25 / 0.23 | 0.05 / 0.03 / 0.02 |
| 2000 | 5.96 / 5.97 / 5.98 | 0.33 / 0.34 / 0.30 | 0.05 / 0.03 / 0.02 |
| 1700 | 4.84 / 4.87 / 4.86 | 0.38 / 0.37 / 0.41 | 0.04 / 0.02 / 0.02 |
| 1528 | 4.08 / 4.10 / 4.11 | 0.42 / 0.44 / 0.43 | 0.04 / 0.02 / 0.01 |
| 1450 | 3.73 / 3.75 / 3.75 | 0.45 / 0.45 / 0.44 | 0.03 / 0.02 / 0.01 |
| 1410 | 3.54 / 3.53 / 3.54 | 0.45 / 0.47 / 0.45 | 0.03 / 0.02 / 0.01 |
| 1352 | 3.24 / 3.27 / 3.25 | 0.46 / 0.49 / 0.48 | 0.03 / 0.02 / 0.01 |
| 1293 | 2.93 / 2.95 / 2.97 | 0.48 / 0.49 / 0.50 | 0.03 / 0.01 / 0.01 |
| 1234 | 2.62 / 2.64 / 2.64 | 0.50 / 0.49 / 0.49 | 0.02 / 0.01 / 0.01 |
| 1200 | 2.42 / 2.45 / 2.46 | 0.49 / 0.49 / 0.48 | 0.02 / 0.01 / 0.01 |
| 1175 | 2.27 / 2.33 / 2.34 | 0.49 / 0.50 / 0.49 | 0.02 / 0.01 / 0.01 |
| 1117 | 1.97 / 2.00 / 2.01 | 0.49 / 0.49 / 0.46 | 0.02 / 0.01 / 0.01 |
| 1050 | 1.63 / 1.64 / 1.66 | 0.48 / 0.50 / 0.49 | 0.01 / 0.01 / 0.01 |
| 999 | 1.37 / 1.38 / 1.40 | 0.45 / 0.45 / 0.47 | 0.01 / 0.01 / 0.00 |
| 940 | 1.06 / 1.11 / 1.11 | 0.43 / 0.42 / 0.41 | 0.01 / 0.01 / 0.00 |
| 900 | 0.88 / 0.94 / 0.92 | 0.41 / 0.36 / 0.37 | 0.01 / 0.00 / 0.00 |
| 780 | 0.43 / 0.47 / 0.51 | 0.29 / 0.24 / 0.21 | 0.00 / 0.00 / 0.00 |
| 680 | 0.17 / 0.22 / 0.27 | 0.16 / 0.17 / 0.13 | 0.00 / 0.00 / 0.00 |
| 600 | 0.05 / 0.08 / 0.12 | 0.07 / 0.06 / 0.05 | 0.00 / 0.00 / 0.00 |
| 520 | 0.02 / 0.06 / 0.06 | 0.03 / 0.02 / 0.01 | 0.00 / 0.00 / 0.00 |
| 450 | 0.00 / 0.00 / 0.03 | 0.00 / 0.01 / 0.01 | 0.00 / 0.00 / 0.00 |
| 390 | 0.00 / 0.00 / 0.01 | 0.00 / 0.00 / 0.00 | 0.00 / 0.00 / 0.00 |
| 340 | 0.00 / 0.00 / 0.00 | 0.00 / 0.00 / 0.00 | 0.00 / 0.00 / 0.00 |
| 300 | 0.00 / 0.00 / 0.00 | 0.00 / 0.00 / 0.00 | 0.00 / 0.00 / 0.00 |
| 260 | 0.00 / 0.00 / 0.00 | 0.00 / 0.00 / 0.00 | 0.00 / 0.00 / 0.00 |
| 225 | 0.00 / 0.00 / 0.00 | 0.00 / 0.00 / 0.00 | 0.00 / 0.00 / 0.00 |
| 195 | 0.00 / 0.00 / 0.00 | 0.00 / 0.00 / 0.00 | 0.00 / 0.00 / 0.00 |
| 170 | 0.00 / 0.00 / 0.00 | 0.00 / 0.00 / 0.00 | 0.00 / 0.00 / 0.00 |
| 145 | 0.00 / 0.00 / 0.00 | 0.00 / 0.00 / 0.00 | 0.00 / 0.00 / 0.00 |
| 125 | 0.00 / 0.00 / 0.00 | 0.00 / 0.00 / 0.00 | 0.00 / 0.00 / 0.00 |
| 105 | 0.00 / 0.00 / 0.00 | 0.00 / 0.00 / 0.00 | 0.00 / 0.00 / 0.00 |
| 90 | 0.00 / 0.00 / 0.00 | 0.00 / 0.00 / 0.00 | 0.00 / 0.00 / 0.00 |
| 75 | 0.00 / 0.00 / 0.00 | 0.00 / 0.00 / 0.00 | 0.00 / 0.00 / 0.00 |
| 62 | 0.00 / 0.00 / 0.00 | 0.00 / 0.00 / 0.00 | 0.00 / 0.00 / 0.00 |
| 50 | 0.00 / 0.00 / 0.00 | 0.00 / 0.00 / 0.00 | 0.00 / 0.00 / 0.00 |
| 40 | 0.00 / 0.00 / 0.00 | 0.00 / 0.00 / 0.00 | 0.00 / 0.00 / 0.00 |
